# Powder patterns and thermal motion: Ga2Ir3Pb3O12, polymorph S77

DFT here is VASP in r²SCAN+rVV10.

The nominal charges in Ga2Ir3Pb3O12 are Ga +3, Ir +4, Pb +2 and O -2.

Conventional cell of polymorph S77 at 300 K, from DFT's static cell and the learned potential's expansion by zero-point and thermal motion together
| Space group | a (Å) | b | c | α (°) | β | γ |
| --- | --- | --- | --- | --- | --- | --- |
| P1 | 3.206 | 12.592 | 13.373 | 73.7 | 83.0 | 82.7 |

Its highest X-ray peaks from 2θ = 3.1° to 70°, simulated for a wavelength of 1.5406 Å and lines 0.12° wide, each given by the reflection that adds the most at its top, and how far the learned potential's own cell would shift that
| h k l | d (Å) | 2θ (°) | Peak's height (highest = 100) | Shift in 2θ (°) |
| --- | --- | --- | --- | --- |
| 0 2 4 | 3.203 | 27.84 | 71 | −0.01 |
| 0 4 1 | 3.120 | 28.58 | 34 | 0.00 |
| 0 2 −3 | 3.103 | 28.75 | 76 | −0.08 |
| 0 4 2 | 3.057 | 29.19 | 45 | 0.02 |
| 0 4 0 | 3.006 | 29.69 | 35 | −0.02 |
| 1 2 3 | 2.695 | 33.22 | 100 | 0.19 |

Mean square displacements in S77 at 300 K, in the learned potential (Å²)
| O | Ga | Ir | Pb |
| --- | --- | --- | --- |
| 0.0067 | 0.0050 | 0.0033 | 0.0111 |

Limits and warnings
Texture, absorption, anomalous scattering and diffuse scattering are left out.
The neutron pattern is the nuclei's alone, with no magnetic lines.
Neutrons are strongly absorbed by natural Ir, and that absorption is left out.
With the force constants interpolated between the supercell's own wave vectors, S77 has imaginary modes down to 0.97i THz, which are left out of any sum that meets them. At q = (1/2, 1/2, 0) in the conventional cell's reciprocal axes, interpolation gives 0.97i THz, and a supercell that holds that wave vector gives 0.96i THz. So the structure may distort when cold, and values that hang on the lowest modes are unsure.
For Pb in S77 58% of the rms force isn't harmonic at 600 K, so that element's motion is rough from there.
No separate long-range electric term is added to the phonons, so the splitting of longitudinal from transverse optical modes is missing at Γ and rough near it.
